# Core levels in the ground state: Os5Pd3, polymorph S2

Os5Pd3 is treated as an alloy, with no charges.

A core electron's binding energy has two parts: the depth of its level in the ground state, and the energy that the other electrons gain as they screen the hole. Only the first is calculated here. The second differs between sites and between crystals, by as much or more, so these aren't the shifts that a spectrum would show. The levels are from r²SCAN, at a cutoff of 500 eV, on the structure that r²SCAN+rVV10 relaxed, and are repeated in LAK, a meta-GGA of another design, for an error bar.

No hole is made. The ground state of this crystal's supercell of 112 atoms didn't settle.

Polymorph S2 has the space group R3m and 16 atoms in its cell. Taken as metals: Os5Pd3, Os, Pd.

For reference, Os and Pd are relaxed in the same way and put through the same calculation. They made up the lowest mixture of competing phases at 0 K in the learned potential of the structure search. DFT may favour another mixture, so a sample that split could hold other phases, with other spectra.

## Os5Pd3, polymorph S2

Within 0.02 Å its space group is R3m, and its cell of 16 atoms has these vectors in Å, which fix x, y and z: a₁ = (-2.7346, 0.0000, 0.0000); a₂ = (1.3673, -2.3682, 0.0000); a₃ = (1.3673, 0.7894, 35.1806). Each atom's number in VASP's tables for this cell (a supercell has its own), its site and its fractional coordinates are:

```
  1 Pd1   0.11256 0.55628 0.66885
  2 Pd2   0.35952 0.17976 0.53928
  3 Pd3   0.73609 0.86805 0.60414
  4 Pd4   0.48893 0.24447 0.73340
  5 Pd5   0.86563 0.93282 0.79844
  6 Pd6   0.57567 0.28783 0.86350
  7 Os1   0.44680 0.72340 0.17020
  8 Os2   0.65737 0.32869 0.98606
  9 Os3   0.36493 0.68247 0.04740
 10 Os4   0.73932 0.36966 0.10898
 11 Os5   0.61021 0.80511 0.41532
 12 Os6   0.82086 0.41043 0.23129
 13 Os7   0.52833 0.76417 0.29249
 14 Os8   0.90275 0.45137 0.35412
 15 Os9   0.98344 0.49172 0.47516
 16 Os10  0.28427 0.64213 0.92640
```

| Site | Atoms in the cell | Neighbours (within 1.2 times either atom's nearest, as they are or scaled by covalent radii, with no atom but hydrogen between; a cation among anions lists only those) |
| --- | --- | --- |
| Pd1 | 1 | 12 Pd at 2.73–2.77 Å |
| Pd2 | 1 | 9 Pd at 2.73–2.77 Å; 3 Os at 2.75 Å |
| Pd3 | 1 | 12 Pd at 2.73–2.77 Å |
| Pd4 | 1 | 12 Pd at 2.73–2.78 Å |
| Pd5 | 1 | 12 Pd at 2.73–2.78 Å |
| Pd6 | 1 | 3 Os at 2.72 Å; 9 Pd at 2.73–2.78 Å |
| Os1 | 1 | 12 Os at 2.67–2.73 Å |
| Os2 | 1 | 12 Os at 2.63–2.73 Å |
| Os3 | 1 | 12 Os at 2.67–2.73 Å |
| Os4 | 1 | 12 Os at 2.67–2.73 Å |
| Os5 | 1 | 12 Os at 2.63–2.73 Å |
| Os6 | 1 | 12 Os at 2.67–2.73 Å |
| Os7 | 1 | 12 Os at 2.67–2.73 Å |
| Os8 | 1 | 12 Os at 2.67–2.73 Å |
| Os9 | 1 | 9 Os at 2.63–2.73 Å; 3 Pd at 2.75 Å |
| Os10 | 1 | 9 Os at 2.63–2.73 Å; 3 Pd at 2.72 Å |

The ground state in r²SCAN, on a 14×14×1 mesh, where the Fermi level is at 11.6132 eV. Its core levels, by atom, are:

```
       N       E                     dE             d eps       ncg     rms          rms(c)
DAV:  58    -0.669304235526E+03   -0.19083E-05   -0.83913E-06 13236   0.137E-02
   1 F= -.66930424E+03 E0= -.66925601E+03  d E =-.964591E-01

the core state eigenenergies are
   1-  1s -24256.1700  2s  -3553.9200  2p  -3190.8235  3s   -640.7837  3p   -520.1726
       3d   -328.5218
   2-  1s -24256.5067  2s  -3554.2831  2p  -3191.1849  3s   -641.1508  3p   -520.5398
       3d   -328.8899
   3-  1s -24256.1585  2s  -3553.9090  2p  -3190.8125  3s   -640.7718  3p   -520.1607
       3d   -328.5100
   4-  1s -24256.1496  2s  -3553.8977  2p  -3190.8012  3s   -640.7614  3p   -520.1503
       3d   -328.4994
   5-  1s -24256.1456  2s  -3553.8949  2p  -3190.7984  3s   -640.7576  3p   -520.1465
       3d   -328.4957
   6-  1s -24256.5667  2s  -3554.3478  2p  -3191.2491  3s   -641.2195  3p   -520.6086
       3d   -328.9586
   7-  1s -74032.8334  2s -12921.7042  2p -11257.8693  3s  -3013.9449  3p  -2523.9237
       3d  -1978.0621  4s   -634.9573  4p   -473.2719  4d   -272.1450  4f    -48.0120
   8-  1s -74032.9034  2s -12921.7758  2p -11257.9408  3s  -3014.0182  3p  -2523.9971
       3d  -1978.1352  4s   -635.0363  4p   -473.3516  4d   -272.2253  4f    -48.0936
   9-  1s -74032.7845  2s -12921.6524  2p -11257.8175  3s  -3013.8927  3p  -2523.8715
       3d  -1978.0098  4s   -634.9036  4p   -473.2179  4d   -272.0906  4f    -47.9574
  10-  1s -74032.8347  2s -12921.7041  2p -11257.8692  3s  -3013.9434  3p  -2523.9222
       3d  -1978.0607  4s   -634.9530  4p   -473.2672  4d   -272.1399  4f    -48.0062
  11-  1s -74032.8707  2s -12921.7433  2p -11257.9082  3s  -3013.9857  3p  -2523.9645
       3d  -1978.1026  4s   -635.0033  4p   -473.3185  4d   -272.1922  4f    -48.0604
  12-  1s -74032.8313  2s -12921.7021  2p -11257.8671  3s  -3013.9428  3p  -2523.9217
       3d  -1978.0600  4s   -634.9555  4p   -473.2701  4d   -272.1431  4f    -48.0102
  13-  1s -74032.8335  2s -12921.7027  2p -11257.8678  3s  -3013.9419  3p  -2523.9207
       3d  -1978.0592  4s   -634.9514  4p   -473.2656  4d   -272.1383  4f    -48.0045
  14-  1s -74032.7975  2s -12921.6661  2p -11257.8312  3s  -3013.9063  3p  -2523.8851
       3d  -1978.0234  4s   -634.9172  4p   -473.2315  4d   -272.1043  4f    -47.9710
  15-  1s -74032.7726  2s -12921.6244  2p -11257.7906  3s  -3013.8518  3p  -2523.8305
       3d  -1977.9699  4s   -634.8413  4p   -473.1531  4d   -272.0229  4f    -47.8836
  16-  1s -74032.8420  2s -12921.6969  2p -11257.8629  3s  -3013.9273  3p  -2523.9060
       3d  -1978.0451  4s   -634.9220  4p   -473.2344  4d   -272.1048  4f    -47.9669
```

The ground state in LAK, on a 14×14×1 mesh, where the Fermi level is at 11.9233 eV. Its core levels, by atom, are:

```
       N       E                     dE             d eps       ncg     rms          rms(c)
DAV:  51     0.633844887887E+03   -0.17401E-05   -0.17308E-05 13258   0.315E-02
   1 F= 0.63384489E+03 E0= 0.63388947E+03  d E =-.891673E-01

the core state eigenenergies are
   1-  1s -24276.4252  2s  -3564.8350  2p  -3202.7497  3s   -644.9587  3p   -524.3251
       3d   -332.8400
   2-  1s -24276.7884  2s  -3565.2281  2p  -3203.1415  3s   -645.3575  3p   -524.7241
       3d   -333.2396
   3-  1s -24276.4110  2s  -3564.8218  2p  -3202.7365  3s   -644.9444  3p   -524.3108
       3d   -332.8259
   4-  1s -24276.4030  2s  -3564.8114  2p  -3202.7262  3s   -644.9349  3p   -524.3013
       3d   -332.8162
   5-  1s -24276.3939  2s  -3564.8044  2p  -3202.7192  3s   -644.9264  3p   -524.2928
       3d   -332.8079
   6-  1s -24276.8508  2s  -3565.2961  2p  -3203.2091  3s   -645.4287  3p   -524.7954
       3d   -333.3108
   7-  1s -74066.1671  2s -12942.3961  2p -11280.4884  3s  -3023.0526  3p  -2533.5321
       3d  -1988.9810  4s   -639.3037  4p   -477.5801  4d   -276.4535  4f    -51.5142
   8-  1s -74066.2414  2s -12942.4715  2p -11280.5637  3s  -3023.1292  3p  -2533.6087
       3d  -1989.0574  4s   -639.3848  4p   -477.6618  4d   -276.5358  4f    -51.5975
   9-  1s -74066.1109  2s -12942.3365  2p -11280.4288  3s  -3022.9929  3p  -2533.4724
       3d  -1988.9212  4s   -639.2429  4p   -477.5189  4d   -276.3920  4f    -51.4526
  10-  1s -74066.1646  2s -12942.3920  2p -11280.4844  3s  -3023.0474  3p  -2533.5269
       3d  -1988.9760  4s   -639.2961  4p   -477.5722  4d   -276.4453  4f    -51.5053
  11-  1s -74066.2114  2s -12942.4416  2p -11280.5339  3s  -3023.0993  3p  -2533.5789
       3d  -1989.0276  4s   -639.3546  4p   -477.6315  4d   -276.5055  4f    -51.5672
  12-  1s -74066.1637  2s -12942.3927  2p -11280.4850  3s  -3023.0495  3p  -2533.5290
       3d  -1988.9779  4s   -639.3010  4p   -477.5774  4d   -276.4508  4f    -51.5117
  13-  1s -74066.1640  2s -12942.3912  2p -11280.4836  3s  -3023.0465  3p  -2533.5260
       3d  -1988.9750  4s   -639.2949  4p   -477.5709  4d   -276.4440  4f    -51.5040
  14-  1s -74066.1275  2s -12942.3538  2p -11280.4462  3s  -3023.0100  3p  -2533.4896
       3d  -1988.9384  4s   -639.2598  4p   -477.5359  4d   -276.4090  4f    -51.4695
  15-  1s -74066.0511  2s -12942.2572  2p -11280.3507  3s  -3022.9026  3p  -2533.3820
       3d  -1988.8315  4s   -639.1335  4p   -477.4070  4d   -276.2770  4f    -51.3323
  16-  1s -74066.1229  2s -12942.3326  2p -11280.4258  3s  -3022.9806  3p  -2533.4601
       3d  -1988.9093  4s   -639.2161  4p   -477.4903  4d   -276.3610  4f    -51.4174
```

A level's depth is the Fermi level less its own energy:

| Site | Shell | Depth in r²SCAN (eV) | Depth in LAK (eV) |
| --- | --- | --- | --- |
| Pd1 | 3d | 340.135 | 344.763 |
| Pd2 | 3d | 340.503 | 345.163 |
| Pd3 | 3d | 340.123 | 344.749 |
| Pd4 | 3d | 340.113 | 344.740 |
| Pd5 | 3d | 340.109 | 344.731 |
| Pd6 | 3d | 340.572 | 345.234 |
| Os1 | 4f | 59.625 | 63.438 |
| Os2 | 4f | 59.707 | 63.521 |
| Os3 | 4f | 59.571 | 63.376 |
| Os4 | 4f | 59.619 | 63.429 |
| Os5 | 4f | 59.674 | 63.491 |
| Os6 | 4f | 59.623 | 63.435 |
| Os7 | 4f | 59.618 | 63.427 |
| Os8 | 4f | 59.584 | 63.393 |
| Os9 | 4f | 59.497 | 63.256 |
| Os10 | 4f | 59.580 | 63.341 |

## Os, a competing phase

Within 0.02 Å its space group is P63/mmc, and its cell of 2 atoms has these vectors in Å, which fix x, y and z: a₁ = (2.7299, 0.0000, 0.0000); a₂ = (-1.3649, 2.3642, 0.0000); a₃ = (0.0000, 0.0000, 4.3173). Each atom's number in VASP's tables for this cell (a supercell has its own), its site and its fractional coordinates are:

```
  1 Os1   0.33333 0.66667 0.25000
  2 Os1   0.66667 0.33333 0.75000
```

| Site | Atoms in the cell | Neighbours (within 1.2 times either atom's nearest, as they are or scaled by covalent radii, with no atom but hydrogen between; a cation among anions lists only those) |
| --- | --- | --- |
| Os1 | 2 | 12 Os at 2.67–2.73 Å |

The ground state in r²SCAN, on a 14×14×8 mesh, where the Fermi level is at 13.6903 eV. Its core levels, by atom, are:

```
       N       E                     dE             d eps       ncg     rms          rms(c)
DAV:   9    -0.108167419742E+03   -0.26211E-06   -0.12391E-09  3280   0.320E-04
   1 F= -.10816742E+03 E0= -.10816313E+03  d E =-.857005E-02

the core state eigenenergies are
   1-  1s -74030.7507  2s -12919.6211  2p -11255.7861  3s  -3011.8619  3p  -2521.8408
       3d  -1975.9791  4s   -632.8747  4p   -471.1893  4d   -270.0624  4f    -45.9295
   2-  1s -74030.7508  2s -12919.6212  2p -11255.7862  3s  -3011.8621  3p  -2521.8409
       3d  -1975.9792  4s   -632.8749  4p   -471.1895  4d   -270.0625  4f    -45.9297
```

The ground state in LAK, on a 14×14×8 mesh, where the Fermi level is at 13.9759 eV. Its core levels, by atom, are:

```
       N       E                     dE             d eps       ncg     rms          rms(c)
DAV:   9     0.955569820788E+02   -0.21874E-06   -0.11584E-08  3360   0.994E-04
   1 F= 0.95556982E+02 E0= 0.95560986E+02  d E =-.800766E-02

the core state eigenenergies are
   1-  1s -74064.1092  2s -12940.3377  2p -11278.4300  3s  -3020.9945  3p  -2531.4741
       3d  -1986.9229  4s   -637.2462  4p   -475.5225  4d   -274.3960  4f    -49.4569
   2-  1s -74064.1094  2s -12940.3378  2p -11278.4301  3s  -3020.9947  3p  -2531.4742
       3d  -1986.9230  4s   -637.2463  4p   -475.5227  4d   -274.3961  4f    -49.4570
```

A level's depth is the Fermi level less its own energy:

| Site | Shell | Depth in r²SCAN (eV) | Depth in LAK (eV) |
| --- | --- | --- | --- |
| Os1 | 4f | 59.620 | 63.433 |

## Pd, a competing phase

Within 0.02 Å its space group is Fm-3m, and its cell of 1 atom has these vectors in Å, which fix x, y and z: a₁ = (0.0000, 1.9457, 1.9457); a₂ = (1.9457, 0.0000, 1.9457); a₃ = (1.9457, 1.9457, 0.0000). Each atom's number in VASP's tables for this cell (a supercell has its own), its site and its fractional coordinates are:

```
  1 Pd1   0.00000 0.00000 0.00000
```

| Site | Atoms in the cell | Neighbours (within 1.2 times either atom's nearest, as they are or scaled by covalent radii, with no atom but hydrogen between; a cation among anions lists only those) |
| --- | --- | --- |
| Pd1 | 1 | 12 Pd at 2.75 Å |

The ground state in r²SCAN, on a 15×15×15 mesh, where the Fermi level is at 8.2601 eV. Its core levels, by atom, are:

```
       N       E                     dE             d eps       ncg     rms          rms(c)
DAV:   8    -0.214715483697E+02   -0.19852E-06   -0.34132E-08  2920   0.279E-03
   1 F= -.21471548E+02 E0= -.21466581E+02  d E =-.993376E-02

the core state eigenenergies are
   1-  1s -24259.5307  2s  -3557.2842  2p  -3194.1875  3s   -644.1466  3p   -523.5355
       3d   -331.8850
```

The ground state in LAK, on a 15×15×15 mesh, where the Fermi level is at 8.6056 eV. Its core levels, by atom, are:

```
       N       E                     dE             d eps       ncg     rms          rms(c)
DAV:  10     0.259313440089E+02   -0.65047E-08   -0.10181E-08  2408   0.237E-03
   1 F= 0.25931344E+02 E0= 0.25936251E+02  d E =-.981369E-02

the core state eigenenergies are
   1-  1s -24279.7406  2s  -3568.1550  2p  -3206.0697  3s   -648.2773  3p   -527.6437
       3d   -336.1589
```

A level's depth is the Fermi level less its own energy:

| Site | Shell | Depth in r²SCAN (eV) | Depth in LAK (eV) |
| --- | --- | --- | --- |
| Pd1 | 3d | 340.145 | 344.765 |

## Shifts

A shift is a site's depth less the mean of that element's depths in the reference, weighted by atoms.

| Line | Phase | Site | Atoms | Reference | That shell's level, without the hole (eV) |
| --- | --- | --- | --- | --- | --- |
| Pd 3d | S2 | Pd1 | 1 | Pd | -0.01 ± 0.01 |
| Pd 3d | S2 | Pd2 | 1 | Pd | +0.36 ± 0.04 |
| Pd 3d | S2 | Pd3 | 1 | Pd | -0.02 ± 0.01 |
| Pd 3d | S2 | Pd4 | 1 | Pd | -0.03 ± 0.01 |
| Pd 3d | S2 | Pd5 | 1 | Pd | -0.04 ± <0.01 |
| Pd 3d | S2 | Pd6 | 1 | Pd | +0.43 ± 0.04 |
| Pd 3d | Pd | Pd1 | 1 | Pd | the reference |
| Os 4f | S2 | Os1 | 1 | Os | +0.01 ± <0.01 |
| Os 4f | S2 | Os2 | 1 | Os | +0.09 ± <0.01 |
| Os 4f | S2 | Os3 | 1 | Os | -0.05 ± 0.01 |
| Os 4f | S2 | Os4 | 1 | Os | +0.00 ± <0.01 |
| Os 4f | S2 | Os5 | 1 | Os | +0.05 ± <0.01 |
| Os 4f | S2 | Os6 | 1 | Os | +0.00 ± <0.01 |
| Os 4f | S2 | Os7 | 1 | Os | +0.00 ± <0.01 |
| Os 4f | S2 | Os8 | 1 | Os | -0.04 ± <0.01 |
| Os 4f | S2 | Os9 | 1 | Os | -0.12 ± 0.05 |
| Os 4f | S2 | Os10 | 1 | Os | -0.04 ± 0.05 |
| Os 4f | Os | Os1 | 2 | Os | the reference |

## Wall times

Each is the whole time from the start to the converged result. Like runs can differ several times over from one machine to another.

```
VASP, r²SCAN, core levels, Os5Pd3 (S2), 16 atoms, 500 eV, 14×14×1 k-points: 29.7 min on 16 virtual CPU cores (Intel(R) Xeon(R) Processor @ 2.80GHz)
VASP, LAK, core levels, Os5Pd3 (S2), 16 atoms, 500 eV, 14×14×1 k-points: 25.2 min on 16 virtual CPU cores (AMD EPYC)
VASP, r²SCAN, core levels, Os, 2 atoms, 500 eV, 14×14×8 k-points: 0.22 min on 16 virtual CPU cores (AMD EPYC)
VASP, LAK, core levels, Os, 2 atoms, 500 eV, 14×14×8 k-points: 0.40 min on 16 virtual CPU cores (AMD EPYC)
VASP, r²SCAN, core levels, Pd, 1 atoms, 500 eV, 15×15×15 k-points: 0.22 min on 16 virtual CPU cores (AMD EPYC)
VASP, LAK, core levels, Pd, 1 atoms, 500 eV, 15×15×15 k-points: 0.30 min on 16 virtual CPU cores (AMD EPYC)
```
